# More states and competing phases in DFT: Na4Tl2Zn12Ag3Hg3Au36

DFT here is VASP in r²SCAN+rVV10.

ZnAg5Au6, as DFT relaxed it:
P2/m; a 4.095, b 8.113, c 6.402, α 90.0, β 108.2, γ 90.0
Zn 1a 0.000 0.000 0.000
Ag 2n 0.333 0.500 0.667
Ag 2m 0.665 0.000 0.330
Ag 1b 0.000 0.500 0.000
Au 4o 0.165 0.754 0.330
Au 2j 0.500 0.243 0.000
Zn has 8 Au at 2.83–2.85 Å; Ag has 8 Au at 2.82–2.92 Å; Au–Au contacts of 2.85–2.92 Å.

The relaxation of ZnAg5Au6 on the coarser k-mesh, printed by the script:
step   energy/eV  volume/Å³  force/(eV/Å)  pressure/GPa  cycles
   1  -399.96565    207.938        0.0318        -3.664       9
   2  -400.04163    203.491        0.0187        -0.991      12
   3  -400.04486     201.65        0.0224         0.199      11
   4  -400.04623    201.594        0.0115         0.242      12
   5  -400.04718    202.137        0.0044        -0.066      12
   6  -400.04754    202.031        0.0035        -0.086      13

VASP's OSZICAR for ZnAg5Au6, on the final 9×6×4 k-mesh:
       N       E                     dE             d eps       ncg     rms          rms(c)
DAV:   1    -0.400115125694E+03   -0.40012E+03   -0.45535E+00 34680   0.190E+01    0.752E+00
DAV:   2    -0.400005301986E+03    0.10982E+00   -0.57614E-01 40792   0.115E+01    0.634E+00
DAV:   3    -0.400011643656E+03   -0.63417E-02   -0.15057E-01 40040   0.453E+00    0.183E+00
DAV:   4    -0.400008406199E+03    0.32375E-02   -0.29991E-02 35152   0.374E+00    0.184E-01
DAV:   5    -0.400008423006E+03   -0.16807E-04   -0.48848E-03 39400   0.140E+00    0.759E-02
DAV:   6    -0.400008560862E+03   -0.13786E-03   -0.11271E-03 42320   0.226E-01    0.372E-02
DAV:   7    -0.400008589977E+03   -0.29115E-04   -0.85810E-05 25576   0.964E-02    0.129E-02
DAV:   8    -0.400008596778E+03   -0.68011E-05   -0.17991E-05 18608   0.793E-02    0.611E-03
DAV:   9    -0.400008597398E+03   -0.61969E-06   -0.40692E-06 14872   0.280E-02
   1 F= -.40000860E+03 E0= -.39999898E+03  d E =-.192431E-01

ZnAg3Au6, as DFT relaxed it:
P21/m; a 9.192, b 3.951, c 9.271, α 90.0, β 90.8, γ 90.0
Zn 2e 0.388 0.250 0.059
Ag 2e 0.598 0.250 0.446
Ag 2e 0.207 0.250 0.655
Ag 2e 0.991 0.250 0.250
Au 2e 0.901 0.250 0.549
Au 2e 0.805 0.250 0.847
Au 2e 0.300 0.250 0.353
Au 2e 0.505 0.250 0.763
Au 2e 0.682 0.250 0.132
Au 2e 0.104 0.250 0.950
Zn has 10 Au at 2.73–2.96 Å; Ag has 8 or 10 Au at 2.84–3.07 Å; Au–Au contacts of 2.81–2.91 Å.

The relaxation of ZnAg3Au6 on the coarser k-mesh, printed by the script:
step   energy/eV  volume/Å³  force/(eV/Å)  pressure/GPa  cycles
   1  -724.51941    345.925         0.077        -3.509      10
   2  -724.62573    337.122        0.0258        -0.129      13
   3  -724.61845     335.95        0.0288         0.367      11
   4  -724.63044    336.842        0.0091        -0.062      12
   5  -724.63059    336.716        0.0072         0.045      15

VASP's OSZICAR for ZnAg3Au6, on the final 8×4×4 k-mesh:
       N       E                     dE             d eps       ncg     rms          rms(c)
DAV:   1    -0.724798070395E+03   -0.72480E+03   -0.72563E+00 34736   0.248E+01    0.132E+01
DAV:   2    -0.724620912287E+03    0.17716E+00   -0.10332E+00 39728   0.151E+01    0.976E+00
DAV:   3    -0.724645162115E+03   -0.24250E-01   -0.38265E-01 38824   0.746E+00    0.103E+00
DAV:   4    -0.724629298354E+03    0.15864E-01   -0.84949E-02 35080   0.550E+00    0.455E-01
DAV:   5    -0.724630103516E+03   -0.80516E-03   -0.17889E-02 40400   0.142E+00    0.257E-01
DAV:   6    -0.724630254706E+03   -0.15119E-03   -0.17714E-03 39856   0.330E-01    0.168E-01
DAV:   7    -0.724630268757E+03   -0.14051E-04   -0.18120E-04 34432   0.116E-01    0.168E-02
DAV:   8    -0.724630257390E+03    0.11367E-04   -0.29011E-05 18768   0.994E-02    0.163E-02
DAV:   9    -0.724630257366E+03    0.24243E-07   -0.31922E-05 19896   0.381E-02
   1 F= -.72463026E+03 E0= -.72461954E+03  d E =-.214421E-01

ZnAg2Au3, as DFT relaxed it:
Cmmm; a 4.143, b 12.328, c 7.791, α 90.0, β 90.0, γ 90.0
Zn 4i 0.500 0.162 0.000
Ag 2a 0.000 0.000 0.000
Ag 2d 0.000 0.000 0.500
Ag 4j 0.500 0.168 0.500
Au 8n 0.000 0.170 0.234
Au 4l 0.500 0.000 0.756
Zn has 8 Au at 2.75–2.76 Å; Ag has 8 Au at 2.78–2.95 Å; Au–Au contacts of 2.85–2.95 Å.

The relaxation of ZnAg2Au3 on the coarser k-mesh, printed by the script:
step   energy/eV  volume/Å³  force/(eV/Å)  pressure/GPa  cycles
   1  -389.99159    204.095        0.0553         -3.25      10
   2  -390.04794     200.51        0.0172        -1.016      14
   3   -390.0559    198.504        0.0213          0.35      12
   4  -390.05681     198.98        0.0059         0.033      14

VASP's OSZICAR for ZnAg2Au3, on the final 9×6×5 k-mesh:
       N       E                     dE             d eps       ncg     rms          rms(c)
DAV:   1    -0.390137588617E+03   -0.39014E+03   -0.42552E+00 50368   0.227E+01    0.885E+00
DAV:   2    -0.390063245682E+03    0.74343E-01   -0.54651E-01 57936   0.142E+01    0.652E+00
DAV:   3    -0.390070272114E+03   -0.70264E-02   -0.15453E-01 53240   0.723E+00    0.648E-01
DAV:   4    -0.390063853488E+03    0.64186E-02   -0.38309E-02 51536   0.528E+00    0.294E-01
DAV:   5    -0.390064217270E+03   -0.36378E-03   -0.73415E-03 58896   0.115E+00    0.979E-02
DAV:   6    -0.390064297903E+03   -0.80633E-04   -0.80725E-04 58368   0.291E-01    0.565E-02
DAV:   7    -0.390064319872E+03   -0.21969E-04   -0.11357E-04 49792   0.129E-01    0.111E-02
DAV:   8    -0.390064318716E+03    0.11564E-05   -0.18080E-05 27680   0.107E-01
   1 F= -.39006432E+03 E0= -.39005489E+03  d E =-.188525E-01

Ag3Au4, as DFT relaxed it:
Immm; a 2.877, b 4.168, c 20.004, α 90.0, β 90.0, γ 90.0
Ag 4j 0.000 0.500 0.857
Ag 2d 0.000 0.500 0.000
Au 4j 0.000 0.500 0.714
Au 4j 0.500 0.000 0.929
Ag has 8 or 9 Au at 2.87–2.91 Å; Au–Au contacts of 2.85–2.92 Å.

The relaxation of Ag3Au4 on the coarser k-mesh, printed by the script:
step   energy/eV  volume/Å³  force/(eV/Å)  pressure/GPa  cycles
   1  -254.45891    123.482         0.025        -3.906       9
   2  -254.50664    119.831        0.0193         0.193      14
   3  -254.50913    119.507        0.0098         0.394      11
   4  -254.51253    119.965        0.0017          0.06      11

VASP's OSZICAR for Ag3Au4, on the final 12×8×4 k-mesh:
       N       E                     dE             d eps       ncg     rms          rms(c)
DAV:   1    -0.254585987998E+03   -0.25459E+03   -0.33884E+00 38584   0.246E+01    0.875E+00
DAV:   2    -0.254492455907E+03    0.93532E-01   -0.33977E-01 44608   0.102E+01    0.518E+00
DAV:   3    -0.254492363766E+03    0.92141E-04   -0.10289E-01 44424   0.394E+00    0.147E+00
DAV:   4    -0.254490010449E+03    0.23533E-02   -0.13882E-02 37760   0.246E+00    0.399E-01
DAV:   5    -0.254490045767E+03   -0.35318E-04   -0.29980E-03 41016   0.655E-01    0.136E-01
DAV:   6    -0.254490117903E+03   -0.72137E-04   -0.31038E-04 37592   0.294E-01    0.762E-02
DAV:   7    -0.254490138422E+03   -0.20519E-04   -0.75086E-05 42544   0.163E-01    0.267E-02
DAV:   8    -0.254490143908E+03   -0.54861E-05   -0.46463E-06 16432   0.393E-02    0.680E-03
DAV:   9    -0.254490144539E+03   -0.63090E-06   -0.21766E-06 14832   0.200E-02
   1 F= -.25449014E+03 E0= -.25448410E+03  d E =-.120817E-01

Ag3Au5, as DFT relaxed it:
Cmmm; a 8.351, b 8.453, c 3.896, α 90.0, β 90.0, γ 90.0
Ag 2b 0.500 0.000 0.000
Ag 4h 0.749 0.000 0.500
Au 2a 0.000 0.000 0.000
Au 4e 0.250 0.250 0.000
Au 4j 0.500 0.249 0.500
Ag has 8 or 10 Au at 2.86–2.98 Å; Au–Au contacts of 2.86–2.97 Å.

The relaxation of Ag3Au5 on the coarser k-mesh, printed by the script:
step   energy/eV  volume/Å³  force/(eV/Å)  pressure/GPa  cycles
   1  -303.79693    141.161         0.004        -3.522       9
   2  -303.86089    139.281        0.0081        -1.826      11
   3  -303.89577     138.27        0.0155        -0.806      11
   4  -303.89634    137.489        0.0148         0.032      11
   5  -303.89777    137.505        0.0043          0.05      11

VASP's OSZICAR for Ag3Au5, on the final 9×6×6 k-mesh:
       N       E                     dE             d eps       ncg     rms          rms(c)
DAV:   1    -0.304008636204E+03   -0.30401E+03   -0.36589E+00 19084   0.225E+01    0.939E+00
DAV:   2    -0.303937904925E+03    0.70731E-01   -0.29669E-01 22995   0.736E+00    0.576E+00
DAV:   3    -0.303937445692E+03    0.45923E-03   -0.94937E-02 22299   0.280E+00    0.128E+00
DAV:   4    -0.303934830074E+03    0.26156E-02   -0.23278E-02 17652   0.257E+00    0.259E-01
DAV:   5    -0.303934798214E+03    0.31860E-04   -0.28038E-03 16378   0.118E+00    0.939E-02
DAV:   6    -0.303934859403E+03   -0.61190E-04   -0.49851E-04 22044   0.270E-01    0.801E-02
DAV:   7    -0.303934880242E+03   -0.20839E-04   -0.39105E-05 18114   0.103E-01    0.879E-03
DAV:   8    -0.303934884323E+03   -0.40809E-05   -0.91419E-06 10140   0.447E-02    0.459E-03
DAV:   9    -0.303934884882E+03   -0.55878E-06   -0.18534E-06  7523   0.206E-02
   1 F= -.30393488E+03 E0= -.30392679E+03  d E =-.161873E-01

Ag4Au3, as DFT relaxed it:
Immm; a 2.873, b 4.167, c 19.976, α 90.0, β 90.0, γ 90.0
Ag 4j 0.000 0.500 0.714
Ag 4j 0.500 0.000 0.929
Au 4j 0.000 0.500 0.857
Au 2d 0.000 0.500 0.000
Ag has 5 or 8 Au at 2.84–2.91 Å; Au–Au contacts of 2.87 Å.

The relaxation of Ag4Au3 on the coarser k-mesh, printed by the script:
step   energy/eV  volume/Å³  force/(eV/Å)  pressure/GPa  cycles
   1    -223.802    123.274        0.0357        -3.849       8
   2  -223.85189    119.424        0.0208         0.242      14
   3  -223.85387     119.19        0.0159         0.377      11
   4  -223.85725    119.641        0.0027        -0.121      14
   5   -223.8574    119.526        0.0014          0.12      15
   6  -223.85743    119.592        0.0003         0.001      15

VASP's OSZICAR for Ag4Au3, on the final 12×8×4 k-mesh:
       N       E                     dE             d eps       ncg     rms          rms(c)
DAV:   1    -0.223950604526E+03   -0.22395E+03   -0.33578E+00 38264   0.259E+01    0.793E+00
DAV:   2    -0.223834047569E+03    0.11656E+00   -0.44510E-01 43720   0.123E+01    0.438E+00
DAV:   3    -0.223834353448E+03   -0.30588E-03   -0.10943E-01 44112   0.376E+00    0.158E+00
DAV:   4    -0.223832511981E+03    0.18415E-02   -0.11298E-02 32664   0.216E+00    0.314E-01
DAV:   5    -0.223832629684E+03   -0.11770E-03   -0.21819E-03 42576   0.715E-01    0.107E-01
DAV:   6    -0.223832704310E+03   -0.74626E-04   -0.27167E-04 43200   0.197E-01    0.619E-02
DAV:   7    -0.223832727938E+03   -0.23628E-04   -0.19165E-05 30112   0.119E-01    0.172E-02
DAV:   8    -0.223832729891E+03   -0.19531E-05   -0.57204E-06 17048   0.526E-02
   1 F= -.22383273E+03 E0= -.22382632E+03  d E =-.128238E-01

TlHg2, as DFT relaxed it:
Immm; a 3.382, b 3.968, c 11.865, α 90.0, β 90.0, γ 90.0
Tl 2a 0.000 0.000 0.000
Hg 4i 0.000 0.000 0.674
Tl has 14 neighbours at 3.33–3.97 Å; Hg has 11 neighbours at 3.17–3.87 Å.

The relaxation of TlHg2 on the coarser k-mesh, printed by the script:
step   energy/eV  volume/Å³  force/(eV/Å)  pressure/GPa  cycles
   1  -150.06556     82.581         0.007        -1.149       9
   2  -150.07277     80.935        0.0048        -0.549      10
   3  -150.08509     79.318        0.0393         0.142      11
   4  -150.08664     78.628        0.0019         0.454      11
   5  -150.08928     79.491        0.0048         0.081      11
   6  -150.08955     79.945        0.0048        -0.139      13
   7  -150.09054     79.602        0.0006         0.021      11

VASP's OSZICAR for TlHg2, on the final 10×9×6 k-mesh:
       N       E                     dE             d eps       ncg     rms          rms(c)
DAV:   1    -0.150086246895E+03   -0.15009E+03   -0.62277E-01 27764   0.119E+01    0.112E+00
DAV:   2    -0.150074138843E+03    0.12108E-01   -0.72706E-02 30996   0.380E+00    0.615E-01
DAV:   3    -0.150073475613E+03    0.66323E-03   -0.10911E-02 31180   0.993E-01    0.215E-01
DAV:   4    -0.150073429962E+03    0.45651E-04   -0.80307E-04 28034   0.455E-01    0.757E-02
DAV:   5    -0.150073399747E+03    0.30215E-04   -0.88860E-05 30700   0.991E-02    0.229E-02
DAV:   6    -0.150073397657E+03    0.20904E-05   -0.10882E-05 25416   0.294E-02    0.108E-02
DAV:   7    -0.150073400156E+03   -0.24991E-05   -0.76737E-07 16252   0.141E-02    0.311E-03
DAV:   8    -0.150073401686E+03   -0.15305E-05   -0.28828E-07 14126   0.675E-03    0.124E-03
DAV:   9    -0.150073401453E+03    0.23290E-06   -0.13327E-07 13625   0.592E-03
   1 F= -.15007340E+03 E0= -.15007040E+03  d E =-.600438E-02

Tl11Hg, as DFT relaxed it:
Immm; a 4.472, b 9.440, c 16.270, α 90.0, β 90.0, γ 90.0
Tl 4j 0.000 0.500 0.668
Tl 4i 0.500 0.500 0.834
Tl 2d 0.000 0.500 0.000
Tl 8l 0.000 0.248 0.834
Tl 4h 0.500 0.237 0.000
Hg 2a 0.000 0.000 0.000
Tl has 12 neighbours at 3.16–3.66 Å; Hg has 12 neighbours at 3.16–3.58 Å.

The relaxation of Tl11Hg on the coarser k-mesh, printed by the script:
step   energy/eV  volume/Å³  force/(eV/Å)  pressure/GPa  cycles
   1  -627.00974    361.771        0.0879        -1.515       8
   2  -627.06938    354.583         0.087        -0.908      11
   3  -627.12999    351.704        0.0637        -0.696      12
   4  -627.17499    348.886        0.0548        -0.362      12
   5   -627.1972    343.867        0.0359         0.253      12
   6  -627.19081    338.819        0.1153          0.92      12
   7  -627.21384    342.396         0.035         0.436      12
   8  -627.22541    341.644        0.0485         0.574      13
   9   -627.2506     342.83         0.038         0.387      13
  10  -627.26285    343.626        0.0437         0.253      13
  11  -627.28409    344.372        0.0607         0.143      13
  12   -627.3242    344.687        0.0881         0.042      11
  13  -627.37767    344.738         0.124         -0.04      13
  14  -627.40662    343.463        0.1294         0.053      12
  15  -627.42483      343.9         0.085         0.034      11
  16  -627.43777    346.023         0.022        -0.275      12
  17  -627.44105    344.775        0.0154        -0.161      12
  18   -627.4457    342.716        0.0267         0.068      10
  19  -627.44702     342.75        0.0096         0.082      11
  20  -627.44706    343.467        0.0077         0.031      11

VASP's OSZICAR for Tl11Hg, on the final 8×4×4 k-mesh:
       N       E                     dE             d eps       ncg     rms          rms(c)
DAV:   1    -0.627187606111E+03   -0.62719E+03   -0.24268E+00 10490   0.183E+01    0.149E+00
DAV:   2    -0.627165678633E+03    0.21927E-01   -0.39763E-01 13888   0.560E+00    0.835E-01
DAV:   3    -0.627164975720E+03    0.70291E-03   -0.28217E-02 14072   0.161E+00    0.341E-01
DAV:   4    -0.627165576132E+03   -0.60041E-03   -0.12432E-03 13912   0.413E-01    0.149E-01
DAV:   5    -0.627165729659E+03   -0.15353E-03   -0.37105E-04 12928   0.119E-01    0.327E-02
DAV:   6    -0.627165733294E+03   -0.36350E-05   -0.54866E-05 10952   0.948E-02    0.791E-03
DAV:   7    -0.627165737127E+03   -0.38329E-05   -0.77915E-06  6200   0.271E-02    0.656E-03
DAV:   8    -0.627165743397E+03   -0.62697E-05   -0.19149E-06  5128   0.172E-02    0.214E-03
DAV:   9    -0.627165744560E+03   -0.11635E-05   -0.12803E-06  5056   0.154E-02
   1 F= -.62716574E+03 E0= -.62714925E+03  d E =-.329832E-01
